# A search for hops corrected by DFT for F1-1: SrNb5Pt3

Its self-consistent runs
| Program | Functional | Cutoff (eV) | Cell | Å³/atom | k-points | Energy (eV) | Pressure (GPa) | Largest force (eV/Å) |
| --- | --- | --- | --- | --- | --- | --- | --- | --- |
| VASP | r2scan+rvv10 | 600 | Sr8Nb39Pt24 | 18.905 | 26 | −2421.87163 | −0.891 | 0.4659 |
| VASP | r2scan+rvv10 | 600 | Sr8Nb39Pt24 | 18.905 | 26 | −2421.97429 | −0.753 | 0.3550 |
| VASP | r2scan+rvv10 | 600 | Sr8Nb39Pt24 | 18.905 | 26 | −2422.02725 | −0.863 | 0.0929 |
| VASP | r2scan+rvv10 | 600 | Sr8Nb39Pt24 | 18.905 | 26 | −2421.88614 | −0.899 | 0.4527 |
| VASP | r2scan+rvv10 | 600 | Sr8Nb39Pt24 | 18.905 | 26 | −2421.98193 | −0.869 | 0.3324 |
| VASP | r2scan+rvv10 | 600 | Sr8Nb39Pt24 | 18.905 | 26 | −2422.03143 | −0.895 | 0.0982 |
| VASP | r2scan+rvv10 | 600 | Sr8Nb39Pt24 | 18.905 | 26 | −2421.66276 | −0.755 | 0.4150 |
| VASP | r2scan+rvv10 | 600 | Sr8Nb39Pt24 | 18.905 | 26 | −2421.74277 | −0.687 | 0.2524 |
| VASP | r2scan+rvv10 | 600 | Sr8Nb39Pt24 | 18.905 | 26 | −2421.78484 | −0.693 | 0.1201 |
| VASP | r2scan+rvv10 | 600 | Sr8Nb39Pt24 | 18.905 | 26 | −2420.63856 | −0.840 | 0.5853 |
| VASP | r2scan+rvv10 | 600 | Sr8Nb39Pt24 | 18.905 | 26 | −2420.75059 | −0.794 | 0.2720 |
| VASP | r2scan+rvv10 | 600 | Sr8Nb39Pt24 | 18.905 | 26 | −2420.77181 | −0.800 | 0.0758 |
| VASP | r2scan+rvv10 | 600 | Sr8Nb39Pt24 | 18.905 | 26 | −2420.79129 | −0.823 | 0.2467 |
| VASP | r2scan+rvv10 | 600 | Sr8Nb39Pt24 | 18.905 | 26 | −2420.62718 | −0.840 | 0.6066 |
| VASP | r2scan+rvv10 | 600 | Sr8Nb39Pt24 | 18.905 | 26 | −2420.73791 | −0.778 | 0.3013 |
| VASP | r2scan+rvv10 | 600 | Sr8Nb39Pt24 | 18.905 | 26 | −2420.76255 | −0.810 | 0.0753 |
| VASP | r2scan+rvv10 | 600 | Sr8Nb39Pt24 | 18.905 | 26 | −2420.78311 | −0.799 | 0.2509 |
| VASP | r2scan+rvv10 | 600 | Sr8Nb39Pt24 | 18.905 | 26 | −2421.13196 | −0.706 | 0.5260 |
| VASP | r2scan+rvv10 | 600 | Sr8Nb39Pt24 | 18.905 | 26 | −2421.29187 | −0.630 | 0.3752 |
| VASP | r2scan+rvv10 | 600 | Sr8Nb39Pt24 | 18.905 | 26 | −2421.33691 | −0.671 | 0.1150 |
| VASP | r2scan+rvv10 | 600 | Sr8Nb39Pt24 | 18.905 | 26 | −2421.37564 | −0.683 | 0.4226 |
| VASP | r2scan+rvv10 | 600 | Sr8Nb39Pt24 | 18.905 | 26 | −2421.12854 | −0.696 | 0.5226 |
| VASP | r2scan+rvv10 | 600 | Sr8Nb39Pt24 | 18.905 | 26 | −2421.28781 | −0.632 | 0.3703 |
| VASP | r2scan+rvv10 | 600 | Sr8Nb39Pt24 | 18.905 | 26 | −2421.33308 | −0.674 | 0.1287 |
| VASP | r2scan+rvv10 | 600 | Sr8Nb39Pt24 | 18.905 | 26 | −2421.37455 | −0.667 | 0.4442 |
